# Adsorption in HSE06 for S40: Na2Li2TiSiF12

Its self-consistent runs, the preliminary ones and those for corrections included. Energies and band edges depend on the cutoff and k-points, and different programs and functionals share no zero. A gap that is reported also takes in k-points off these meshes
| Program | Functional | Cutoff (eV) | Cell | Å³/atom | k-points | Energy (eV) | Band edges on its mesh (eV) | Pressure (GPa) | Largest force (eV/Å) |
| --- | --- | --- | --- | --- | --- | --- | --- | --- | --- |
| Our DFT code | r2scan+rvv10 | 500 | Na4Li4Ti2Si2F24 | 10.788 | 15 | −32537.02444 | 0.7599 6.0405 | 0.120 | 0.0452 |
| Our DFT code | r2scan+rvv10 | 500 | Na4Li4Ti2Si2F24 | 10.824 | 15 | −32537.02698 | 0.7313 6.0029 | 0.009 | 0.0073 |
| Our DFT code | r2scan+rvv10 | 500 | Na4Li4Ti2Si2F24 | 10.824 | 38 | −32537.02695 | 0.7311 6.0054 | 0.009 | 0.0073 |
| Our DFT code | r2scan+rvv10 | 500 | F24Li4Ti2Na4Si2 | 26.844 | 7 | −32534.77418 | −5.5669 −0.0234 | −0.315 | 0.0053 |
| Our DFT code | r2scan+rvv10 (spin) | 500 | F24Li4Ti2Na4Si2H1 | 26.118 | 4 | −32549.69875 |  | −0.102 | 0.7066 |
| Our DFT code | r2scan+rvv10 (spin) | 500 | F24Li4Ti2Na4Si2H1 | 26.118 | 4 | −32549.69663 |  | −0.102 | 0.7228 |
| Our DFT code | r2scan+rvv10 (spin) | 500 | F24Li4Ti2Na4Si2H1 | 26.118 | 4 | −32549.14389 |  | −0.120 | 0.8171 |
| Our DFT code | r2scan+rvv10 (spin) | 500 | F24Li4Ti2Na4Si2H1 | 26.118 | 7 | −32549.86379 |  | −0.297 | 0.1046 |
| Our DFT code | r2scan+rvv10 (spin) | 500 | F24Li4Ti2Na4Si2H1 | 26.118 | 7 | −32549.35333 |  | −0.268 | 0.3825 |
| Our DFT code | r2scan+rvv10 (spin) | 500 | F24Li4Ti2Na4Si2H1 | 26.118 | 14 | −32549.86367 |  | −0.297 | 0.1046 |
| Our DFT code | r2scan+rvv10 | 500 | F24Li4Ti2Na4Si2 | 26.844 | 14 | −32534.77182 | −5.5659 −0.0271 | −0.314 | 0.0054 |
| Our DFT code | r2scan+rvv10 | 500 | F24Li4Ti2Na4Si2 | 26.844 | 7 | −32534.77189 | −5.5658 −0.0250 | −0.319 | 0.0140 |
| Our DFT code | r2scan+rvv10 | 500 | F24Li4Ti2Na4Si2 | 26.844 | 7 | −32534.77194 | −5.5667 −0.0233 | −0.314 | 0.0054 |
| Our DFT code | r2scan+rvv10 | 500 | H2 | 975.000 | 1 | −31.80139 | −10.7587 0.1264 | 0.000 | 0.0089 |
| Our DFT code | hse06+d4 (spin) | 420 | F24Li4Ti2Na4Si2H1 | 26.118 | 4 | −32497.38075 |  |  | 0.2909 |
| Our DFT code | r2scan+rvv10 (spin) | 500 | F24Li4Ti2Na4Si2H1 | 26.118 | 4 | −32549.86357 |  |  | 0.1046 |
| Our DFT code | r2scan+rvv10 (spin) | 500 | F24Li4Ti2Na4Si2H1 | 26.118 | 14 | −32549.86367 |  |  | 0.1046 |
| Our DFT code | r2scan+rvv10 | 500 | F24Li4Ti2Na4Si2 | 26.844 | 4 | −32534.77169 | −5.5658 −0.0240 |  | 0.0054 |
| Our DFT code | r2scan+rvv10 | 500 | F24Li4Ti2Na4Si2 | 26.844 | 14 | −32534.77182 | −5.5659 −0.0271 |  | 0.0054 |
| Our DFT code | hse06+d4 | 420 | F24Li4Ti2Na4Si2 | 26.844 | 4 | −32481.77617 | −6.7227 0.5337 |  | 0.2901 |
| Our DFT code | hse06+d4 | 420 | H2 | 975.000 | 1 | −31.79663 | −11.5705 −0.0797 |  | 0.1289 |
